# A search for the full decomposition for S1: Dy3V3Pb2F32

Its self-consistent runs, the preliminary ones and those for corrections included. Energies and band edges depend on the cutoff and k-points, and different programs and functionals share no zero
| Program | Functional | Cutoff (eV) | Cell | Å³/atom | k-points | Energy (eV) | Pressure (GPa) | Largest force (eV/Å) |
| --- | --- | --- | --- | --- | --- | --- | --- | --- |
| VASP | r2scan+rvv10 (spin) | 500 | F8Pb2 | 13.350 | 9 | −154.47649 |  | 0.0900 |
| VASP | r2scan+rvv10 | 600 | F8Pb2 | 12.942 | 6 | −154.46395 | −0.072 | 0.0076 |
| VASP | r2scan+rvv10 | 600 | F8Pb2 | 12.942 | 27 | −154.46592 | −0.017 | 0.0076 |
| VASP | r2scan+rvv10 (spin) | 500 | V8F40 | 13.393 | 5 | −380.37591 |  | 0.5045 |
| VASP | r2scan+rvv10 | 600 | V8F40 | 12.901 | 4 | −380.45039 | 0.049 | 0.0043 |
| VASP | r2scan+rvv10 | 600 | V8F40 | 12.901 | 15 | −380.45303 | 0.017 | 0.0050 |
| VASP | r2scan+rvv10 (spin) | 500 | Pb1F4 | 15.492 | 12 | −77.02953 |  | 0.0614 |
| VASP | r2scan+rvv10 | 600 | Pb1F4 | 14.198 | 9 | −77.06772 | −0.018 | 0.0001 |
| VASP | r2scan+rvv10 | 600 | Pb1F4 | 14.158 | 12 | −77.06803 | −0.025 | 0.0005 |
| VASP | r2scan+rvv10 | 600 | Pb1F4 | 14.158 | 40 | −77.06818 | 0.029 | 0.0003 |
